# Phonons of S2 in DFT: Y2V4Cu3O16

Calculated with VASP (r²SCAN+rVV10) and phonopy.

## The displacements

| Run | Atom | Displacement (Å) | Energy above the undisplaced cell (meV) | Restoring force over displacement (eV/Å²) | Electronic steps |
| --- | --- | --- | --- | --- | --- |
| 1 | O 1 | 0.0108 0.0168 −0.0000 | 3.97 | 19.908 | 24 |
| 2 | O 1 | −0.0025 −0.0015 0.0198 | 2.69 | 13.395 | 24 |
| 3 | O 1 | 0.0157 −0.0124 0.0000 | 1.95 | 10.454 | 24 |
| 4 | O 3 | 0.0108 0.0168 −0.0000 | 4.17 | 21.052 | 24 |
| 5 | O 3 | −0.0025 −0.0015 0.0198 | 2.04 | 9.387 | 24 |
| 6 | O 3 | 0.0157 −0.0124 0.0000 | 2.89 | 14.476 | 23 |
| 7 | O 9 | 0.0108 0.0168 −0.0000 | 0.78 | 4.421 | 24 |
| 8 | O 9 | −0.0025 −0.0015 0.0198 | 6.29 | 32.208 | 24 |
| 9 | O 9 | 0.0157 −0.0124 0.0000 | 1.66 | 8.323 | 23 |
| 10 | O 11 | 0.0108 0.0168 −0.0000 | 0.91 | 3.929 | 23 |
| 11 | O 11 | −0.0025 −0.0015 0.0198 | 0.98 | 4.949 | 24 |
| 12 | O 11 | 0.0157 −0.0124 0.0000 | 8.37 | 42.313 | 23 |
| 13 | O 13 | 0.0108 0.0168 −0.0000 | 0.95 | 5.084 | 24 |
| 14 | O 13 | −0.0025 −0.0015 0.0198 | 2.18 | 10.451 | 24 |
| 15 | O 13 | 0.0157 −0.0124 0.0000 | 5.28 | 27.204 | 23 |
| 16 | O 15 | 0.0108 0.0168 −0.0000 | 1.62 | 7.623 | 24 |
| 17 | O 15 | −0.0025 −0.0015 0.0198 | 5.21 | 26.521 | 24 |
| 18 | O 15 | 0.0157 −0.0124 0.0000 | 2.60 | 13.099 | 24 |
| 19 | O 19 | 0.0108 0.0168 −0.0000 | 5.52 | 27.664 | 23 |
| 20 | O 19 | −0.0025 −0.0015 0.0198 | 2.56 | 12.387 | 23 |
| 21 | O 19 | 0.0157 −0.0124 0.0000 | 1.79 | 9.514 | 24 |
| 22 | O 21 | 0.0108 0.0168 −0.0000 | 5.39 | 26.654 | 24 |
| 23 | O 21 | −0.0025 −0.0015 0.0198 | 2.04 | 9.826 | 24 |
| 24 | O 21 | 0.0157 −0.0124 0.0000 | 1.98 | 10.185 | 24 |
| 25 | V 33 | 0.0108 0.0168 −0.0000 | 8.97 | 44.437 | 24 |
| 26 | V 33 | −0.0025 −0.0015 0.0198 | 9.35 | 47.943 | 23 |
| 27 | V 33 | 0.0157 −0.0124 0.0000 | 8.36 | 41.351 | 24 |
| 28 | V 37 | 0.0108 0.0168 −0.0000 | 9.34 | 46.863 | 24 |
| 29 | V 37 | −0.0025 −0.0015 0.0198 | 8.59 | 42.938 | 24 |
| 30 | V 37 | 0.0157 −0.0124 0.0000 | 12.42 | 62.130 | 24 |
| 31 | Cu 41 | 0.0108 0.0168 −0.0000 | 2.38 | 11.847 | 24 |
| 32 | Cu 41 | −0.0025 −0.0015 0.0198 | 2.42 | 12.193 | 24 |
| 33 | Cu 41 | 0.0157 −0.0124 0.0000 | 3.74 | 18.732 | 23 |
| 34 | Cu 43 | 0.0108 0.0168 −0.0000 | 1.62 | 8.122 | 24 |
| 35 | Cu 43 | −0.0025 −0.0015 0.0198 | 2.48 | 12.490 | 24 |
| 36 | Cu 43 | 0.0157 −0.0124 0.0000 | 2.28 | 11.370 | 23 |
| 37 | Cu 45 | 0.0108 0.0168 −0.0000 | 2.11 | 10.538 | 24 |
| 38 | Cu 45 | −0.0025 −0.0015 0.0198 | 2.97 | 14.954 | 24 |
| 39 | Cu 45 | 0.0157 −0.0124 0.0000 | 3.79 | 18.967 | 24 |
| 40 | Y 47 | 0.0108 0.0168 −0.0000 | 2.50 | 12.693 | 24 |
| 41 | Y 47 | −0.0025 −0.0015 0.0198 | 2.28 | 11.475 | 24 |
| 42 | Y 47 | 0.0157 −0.0124 0.0000 | 2.56 | 13.215 | 24 |
| 43 | O 1 | −0.0108 −0.0168 0.0000 | 4.29 | 21.355 | 24 |
| 44 | O 1 | 0.0025 0.0015 −0.0198 | 2.66 | 13.324 | 24 |
| 45 | O 1 | −0.0157 0.0124 −0.0000 | 2.16 | 10.065 | 24 |
| 46 | O 3 | −0.0108 −0.0168 0.0000 | 4.06 | 20.072 | 23 |
| 47 | O 3 | 0.0025 0.0015 −0.0198 | 1.77 | 9.610 | 24 |
| 48 | O 3 | −0.0157 0.0124 −0.0000 | 2.81 | 13.979 | 24 |
| 49 | O 9 | −0.0108 −0.0168 0.0000 | 0.98 | 4.468 | 24 |
| 50 | O 9 | 0.0025 0.0015 −0.0198 | 6.05 | 29.517 | 24 |
| 51 | O 9 | −0.0157 0.0124 −0.0000 | 1.65 | 8.217 | 24 |
| 52 | O 11 | −0.0108 −0.0168 0.0000 | 0.64 | 3.859 | 24 |
| 53 | O 11 | 0.0025 0.0015 −0.0198 | 1.01 | 4.989 | 24 |
| 54 | O 11 | −0.0157 0.0124 −0.0000 | 7.85 | 38.818 | 24 |
| 55 | O 13 | −0.0108 −0.0168 0.0000 | 1.08 | 5.107 | 24 |
| 56 | O 13 | 0.0025 0.0015 −0.0198 | 2.01 | 10.506 | 24 |
| 57 | O 13 | −0.0157 0.0124 −0.0000 | 5.09 | 24.664 | 24 |
| 58 | O 15 | −0.0108 −0.0168 0.0000 | 1.48 | 7.815 | 24 |
| 59 | O 15 | 0.0025 0.0015 −0.0198 | 5.13 | 25.195 | 24 |
| 60 | O 15 | −0.0157 0.0124 −0.0000 | 2.56 | 12.670 | 23 |
| 61 | O 19 | −0.0108 −0.0168 0.0000 | 5.36 | 26.750 | 24 |
| 62 | O 19 | 0.0025 0.0015 −0.0198 | 2.42 | 12.473 | 24 |
| 63 | O 19 | −0.0157 0.0124 −0.0000 | 2.02 | 9.576 | 24 |
| 64 | O 21 | −0.0108 −0.0168 0.0000 | 5.45 | 27.547 | 24 |
| 65 | O 21 | 0.0025 0.0015 −0.0198 | 1.86 | 9.674 | 24 |
| 66 | O 21 | −0.0157 0.0124 −0.0000 | 2.10 | 10.138 | 24 |
| 67 | V 33 | −0.0108 −0.0168 0.0000 | 8.79 | 44.402 | 24 |
| 68 | V 33 | 0.0025 0.0015 −0.0198 | 9.14 | 44.556 | 24 |
| 69 | V 33 | −0.0157 0.0124 −0.0000 | 8.72 | 44.108 | 24 |
| 70 | V 37 | −0.0108 −0.0168 0.0000 | 9.42 | 46.886 | 24 |
| 71 | V 37 | 0.0025 0.0015 −0.0198 | 8.99 | 45.018 | 24 |
| 72 | V 37 | −0.0157 0.0124 −0.0000 | 11.66 | 58.333 | 23 |
| 73 | Y 47 | −0.0108 −0.0168 0.0000 | 2.57 | 12.659 | 24 |
| 74 | Y 47 | 0.0025 0.0015 −0.0198 | 2.35 | 11.642 | 24 |
| 75 | Y 47 | −0.0157 0.0124 −0.0000 | 2.68 | 12.992 | 24 |
| 76 | Cu 41 | −0.0108 −0.0168 0.0000 | 2.38 | 11.846 | 23 |
| 77 | Cu 41 | 0.0025 0.0015 −0.0198 | 2.42 | 12.194 | 24 |
| 78 | Cu 41 | −0.0157 0.0124 −0.0000 | 3.74 | 18.730 | 24 |
| 79 | Cu 43 | −0.0108 −0.0168 0.0000 | 1.62 | 8.122 | 24 |
| 80 | Cu 43 | 0.0025 0.0015 −0.0198 | 2.48 | 12.491 | 24 |
| 81 | Cu 43 | −0.0157 0.0124 −0.0000 | 2.28 | 11.372 | 24 |
| 82 | Cu 45 | −0.0108 −0.0168 0.0000 | 2.11 | 10.536 | 24 |
| 83 | Cu 45 | 0.0025 0.0015 −0.0198 | 2.97 | 14.955 | 24 |
| 84 | Cu 45 | −0.0157 0.0124 −0.0000 | 3.79 | 18.967 | 24 |

## The run that the report quotes

```
DAV:  18    -0.578507299273E+03   -0.56524E-05   -0.12645E-03 15160   0.265E-01    0.202E-01
DAV:  19    -0.578507143980E+03    0.15529E-03   -0.13681E-03 15024   0.207E-01    0.136E-01
DAV:  20    -0.578507124302E+03    0.19678E-04   -0.34145E-04 15248   0.136E-01    0.671E-02
DAV:  21    -0.578507127504E+03   -0.32020E-05   -0.47388E-05 14768   0.613E-02    0.458E-02
DAV:  22    -0.578507115488E+03    0.12016E-04   -0.48800E-05 13496   0.448E-02    0.178E-02
DAV:  23    -0.578507113944E+03    0.15448E-05   -0.10921E-05 10456   0.272E-02    0.107E-02
DAV:  24    -0.578507113593E+03    0.35113E-06   -0.16156E-06  6528   0.143E-02
   1 F= -.57850711E+03 E0= -.57850711E+03  d E =-.235522E-51  mag=     6.0000
```

```
  FREE ENERGIE OF THE ION-ELECTRON SYSTEM (eV)
  ---------------------------------------------------
  free  energy   TOTEN  =      -578.50711359 eV

  energy  without entropy=     -578.50711359  energy(sigma->0) =     -578.50711359
 POSITION                                       TOTAL-FORCE (eV/Angst)
 -----------------------------------------------------------------------------------
      2.41568      2.88788      5.45865         0.003540      0.001003     -0.001680
      4.25128     -3.02582      5.46961         0.014347      0.009445      0.006188
      0.85780      0.48586      5.59686        -0.004112      0.003701     -0.009910
      6.49879      0.49449      5.59173        -0.004944     -0.009387      0.001600
      9.25410     -1.17202      3.51667        -0.003690      0.001453      0.008163
      3.61311     -1.18065      3.52180         0.000055     -0.004342      0.005122
      7.69622     -3.57403      3.65489        -0.008515      0.002212     -0.000163
      5.86062      2.33967      3.64392        -0.005672     -0.001130      0.001336
      8.88275     -2.79214      1.26768        -0.004226      0.010559     -0.002830
      7.04714      3.12156      1.25672         0.010188      0.001591      0.015632
      4.94442      0.46346      1.49542         0.016009     -0.022118      0.004677
      6.78002     -5.45024      1.50638        -0.014902      0.003311     -0.004487
      7.06983     -2.82161      6.08769        -0.014857      0.014287      0.002665
      5.23422      3.09208      6.07673         0.020172     -0.007495     -0.010899
      3.66977      0.26844      5.66041         0.065203     -0.060058      0.065469
      9.31077      0.27707      5.65528        -0.004496     -0.004018      0.004995
      6.44213     -0.95459      3.45312         0.003905      0.005222     -0.008367
      0.80113     -0.96322      3.45825         0.001012      0.003969      0.001724
      8.11163     -0.71976      8.06233        -0.018531     -0.011446      0.000591
      2.47063     -0.72839      8.06746         0.235000      0.004671     -0.086843
      5.88694     -4.56708      8.26388         0.001735      0.010940     -0.001187
      4.05134      1.34662      8.25292         0.053279     -0.206783     -0.102686
      1.22915      2.10599      7.84585        -0.021377      0.010108     -0.011142
      3.06476     -3.80771      7.85682         0.009485     -0.008301     -0.011281
      4.22496      3.88093      0.84965        -0.005698      0.013083      0.011956
      6.06056     -2.03277      0.86061         0.000249      0.005314     -0.016640
      2.00027      0.03361      1.05120        -0.012938      0.002397      0.011651
      7.64127      0.04224      1.04607        -0.004430      0.003249     -0.015432
      3.04207      2.13546      3.02584        -0.008630      0.002306      0.005586
      4.87768     -3.77823      3.03680        -0.001550     -0.002074      0.004285
      5.16748     -1.14961      7.61811         0.562454     -0.448169      0.089188
      3.33188      4.76409      7.60715        -0.015041      0.019241     -0.003648
      1.06196      2.14130      6.15515         0.027311     -0.025627      0.021317
      6.70296      2.14993      6.15002        -0.028687      0.008622      0.013266
      9.04994     -2.82745      2.95838         0.007660     -0.000278     -0.002705
      3.40894     -2.83608      2.96351        -0.001940      0.008823     -0.015069
      3.91262     -0.13096      7.39629        -0.984912      0.769596      0.054895
      9.53792     -0.10993      7.39114         0.020088     -0.006561     -0.005218
      6.21498     -0.56759      1.71726        -0.012720      0.005679      0.032101
      0.57398     -0.57622      1.72239         0.014942     -0.012691     -0.010619
      2.23545     -0.34739      4.55933         0.004020      0.001382      0.010976
      7.87645     -0.33876      4.55420         0.004997     -0.002685     -0.003057
      5.97375     -3.29992      4.56225         0.003665     -0.002501     -0.004764
      4.13815      2.61377      4.55128        -0.002414     -0.002909      0.003970
     -0.58505     -0.35171      4.56190         0.005347      0.000048     -0.000794
      5.05595     -0.34308      4.55677        -0.013520      0.007775     -0.015887
      3.35429      1.80351      0.60944         0.041450     -0.021881     -0.066778
      5.18989     -4.11018      0.62040         0.007832     -0.001031      0.011243
      6.75761     -2.48966      8.50409         0.069033     -0.061027      0.032079
      4.92201      3.42403      8.49313        -0.005177     -0.007473     -0.008586
 -----------------------------------------------------------------------------------
    total drift:                               -0.000138      0.000091     -0.000148
```

## Frequencies at the wave vectors that the supercell holds, in THz

(0.500, 0.500, 0.000): 2.28 2.31 2.69 2.72 3.20 3.28 3.38 3.52 3.80 3.98 4.13 4.18 4.35 4.42 4.52 4.92 5.25 5.35 5.60 5.79 5.83 5.95 6.33 6.44 6.53 6.69 6.97 7.18 7.26 7.48 7.60 7.79 8.24 8.41 8.46 8.92 8.92 9.14 9.22 9.59 9.65 9.93 10.06 10.35 10.90 10.97 11.56 11.72 12.28 12.42 12.86 13.19 13.44 13.87 14.24 14.95 15.38 16.27 16.97 20.79 20.85 22.58 22.68 23.22 23.40 24.29 24.46 25.05 25.97 25.99 26.63 27.30 27.89 28.52 30.04

Further known sources of error: the phonons' missing dipole–dipole term.
